# Tests for magnetic moments: K2Ti3Al4SN8

The nominal charges in K2Ti3Al4SN8 are K +1, Ti +4, Al +3, S -2 and N -3.

Our DFT code, spin-polarised r²SCAN, polymorph F2 (state F2-1), seeded moments: parallel (some lines and columns)
Crystal: 36 atoms, lattice volume = 495.114 Å³
Starting moments: Σ|m| = 36 μB on 36 of 36 sites
SCF iter   1: F=-33504.802248 eV  dr2=6.50e1  M=1.000 μB ∫|m|=3.097 μB
SCF iter   2: F=-33527.852558 eV  dr2=2.34e1  M=0.857 μB ∫|m|=2.658 μB
SCF iter  13: F=-33541.102964 eV  dr2=2.40e-2  M=0.447 μB ∫|m|=0.587 μB
SCF iter  24: F=-33541.124058 eV  dr2=6.02e-9  M=0.409 μB ∫|m|=0.479 μB
SCF converged after 24 iterations
Magnetization: 0.4091 μB (112.2045 up, 111.7955 down)
Absolute magnetization: 0.4790 μB (∫|ρ↑−ρ↓|, with the PAW one-centre terms)
E sigma→0 (E₀):  -33541.121618 eV

Our DFT code, spin-polarised r²SCAN, polymorph F2 (state F2-1), seeded moments: opposed 1 (some lines and columns)
Crystal: 36 atoms, lattice volume = 495.114 Å³
Starting moments: Σ|m| = 36 μB on 36 of 36 sites
SCF iter   1: F=-33508.814480 eV  dr2=5.93e1  M=0.639 μB ∫|m|=7.256 μB
SCF iter   2: F=-33533.417613 eV  dr2=1.70e1  M=-0.204 μB ∫|m|=6.164 μB
SCF iter  13: F=-33541.107929 eV  dr2=2.16e-2  M=-0.011 μB ∫|m|=0.511 μB
SCF iter  24: F=-33541.124050 eV  dr2=3.19e-8  M=-0.011 μB ∫|m|=0.480 μB
SCF converged after 24 iterations
Magnetization: -0.0107 μB (111.9947 up, 112.0053 down)
Absolute magnetization: 0.4801 μB (∫|ρ↑−ρ↓|, with the PAW one-centre terms)
E sigma→0 (E₀):  -33541.121609 eV

Our DFT code, spin-polarised r²SCAN, polymorph F2 (state F2-1), seeded moments: opposed 2 (some lines and columns)
Crystal: 36 atoms, lattice volume = 495.114 Å³
Starting moments: Σ|m| = 36 μB on 36 of 36 sites
SCF iter   1: F=-33509.038934 eV  dr2=5.94e1  M=-0.162 μB ∫|m|=6.000 μB
SCF iter   2: F=-33525.642410 eV  dr2=2.60e1  M=-0.166 μB ∫|m|=5.276 μB
SCF iter  16: F=-33541.057208 eV  dr2=5.86e-2  M=-0.268 μB ∫|m|=0.300 μB
SCF iter  31: F=-33541.103465 eV  dr2=6.99e-10  M=-0.189 μB ∫|m|=0.222 μB
SCF converged after 31 iterations
Magnetization: -0.1887 μB (111.9057 up, 112.0943 down)
Absolute magnetization: 0.2221 μB (∫|ρ↑−ρ↓|, with the PAW one-centre terms)
E sigma→0 (E₀):  -33541.100792 eV

Fixed total moments in r²SCAN, polymorph F2 (state F2-1). The parallel start kept small moments, so its end isn't the state with M = 0
M (μB a cell)  E (eV)        above that end (meV a cell)
0.9            -33540.91151  210.11
1.8            -33540.14468  976.94
3.6            -33537.91694  3204.67
7.2            -33532.20416  8917.46
14.4           -33518.29038  22831.24
